# A shear to the peak of the stress for F1-1: K3RbV8Ag3AuO24

Its self-consistent runs. A gap that is reported also takes in k-points off these meshes
| Program | Functional | Cutoff (eV) | Cell | Å³/atom | k-points | Energy (eV) | Band edges on its mesh (eV) | Pressure (GPa) | Largest force (eV/Å) |
| --- | --- | --- | --- | --- | --- | --- | --- | --- | --- |
| Our DFT code | r2scan+rvv10 | 500 | Rb1K3Ag3Au1V8O24 | 14.846 | 18 | −80862.48513 | 5.9931 7.9809 | −0.055 | 0.0008 |
| Our DFT code | r2scan+rvv10 | 500 | Rb1K3Ag3Au1V8O24 | 14.994 | 18 | −80862.46359 | 5.8689 7.8793 | −0.534 | 0.0014 |
| Our DFT code | r2scan+rvv10 | 500 | Rb1K3Ag3Au1V8O24 | 14.994 | 18 | −80862.47052 | 5.8473 7.8542 | −0.453 | 0.0011 |
| Our DFT code | r2scan+rvv10 | 500 | Rb1K3Ag3Au1V8O24 | 14.994 | 18 | −80862.47237 | 5.8399 7.8548 | −0.457 | 0.0011 |
| Our DFT code | r2scan+rvv10 | 500 | Rb1K3Ag3Au1V8O24 | 14.846 | 18 | −80862.48291 | 6.0054 7.9775 | −0.066 | 0.0003 |
| Our DFT code | r2scan+rvv10 | 500 | Rb1K3Ag3Au1V8O24 | 14.846 | 18 | −80862.48332 | 5.9943 7.9769 | −0.083 | 0.0014 |
| Our DFT code | r2scan+rvv10 | 500 | Rb1K3Ag3Au1V8O24 | 14.829 | 18 | −80862.48564 | 6.0066 7.9905 | 0.001 | 0.0014 |
| Our DFT code | r2scan+rvv10 | 500 | Rb1K3Ag3Au1V8O24 | 14.778 | 18 | −80862.42846 | 6.0906 8.0078 | 0.143 | 0.0013 |
| Our DFT code | r2scan+rvv10 | 500 | Rb1K3Ag3Au1V8O24 | 14.823 | 18 | −80862.42978 | 6.0498 7.9717 | −0.004 | 0.0017 |
| Our DFT code | r2scan+rvv10 | 500 | Rb1K3Ag3Au1V8O24 | 14.821 | 18 | −80862.42979 | 6.0527 7.9732 | 0.002 | 0.0013 |
| Our DFT code | r2scan+rvv10 | 500 | Rb1K3Ag3Au1V8O24 | 14.810 | 18 | −80862.27106 | 6.1004 7.9526 | 0.092 | 0.0016 |
| Our DFT code | r2scan+rvv10 | 500 | Rb1K3Ag3Au1V8O24 | 14.837 | 18 | −80862.27863 | 6.0889 7.9233 | 0.031 | 0.0019 |
| Our DFT code | r2scan+rvv10 | 500 | Rb1K3Ag3Au1V8O24 | 14.852 | 18 | −80862.27925 | 6.0767 7.9085 | −0.003 | 0.0007 |
| Our DFT code | r2scan+rvv10 | 500 | Rb1K3Ag3Au1V8O24 | 14.882 | 18 | −80862.16822 | 6.0427 7.8628 | 0.106 | 0.0004 |
| Our DFT code | r2scan+rvv10 | 500 | Rb1K3Ag3Au1V8O24 | 14.938 | 18 | −80862.19526 | 6.0105 7.8125 | −0.009 | 0.0006 |
| Our DFT code | r2scan+rvv10 | 500 | Rb1K3Ag3Au1V8O24 | 14.953 | 18 | −80862.19947 | 6.0087 7.8003 | −0.033 | 0.0013 |
| Our DFT code | r2scan+rvv10 | 500 | Rb1K3Ag3Au1V8O24 | 14.946 | 18 | −80862.19987 | 6.0170 7.8018 | −0.015 | 0.0021 |
| Our DFT code | r2scan+rvv10 | 500 | Rb1K3Ag3Au1V8O24 | 14.942 | 18 | −80862.19990 | 6.0225 7.8052 | 0.000 | 0.0012 |
| Our DFT code | r2scan+rvv10 | 500 | Rb1K3Ag3Au1V8O24 | 14.837 | 18 | −80862.35998 | 6.0703 7.9396 | −0.026 | 0.0021 |
| Our DFT code | r2scan+rvv10 | 500 | Rb1K3Ag3Au1V8O24 | 14.828 | 18 | −80862.36028 | 6.0717 7.9484 | −0.003 | 0.0012 |
| Our DFT code | r2scan+rvv10 | 500 | Rb1K3Ag3Au1V8O24 | 14.827 | 18 | −80862.36031 | 6.0735 7.9504 | 0.000 | 0.0007 |
| Our DFT code | r2scan+rvv10 | 500 | Rb1K3Ag3Au1V8O24 | 14.867 | 18 | −80862.21440 | 6.0533 7.8843 | 0.054 | 0.0010 |
| Our DFT code | r2scan+rvv10 | 500 | Rb1K3Ag3Au1V8O24 | 14.902 | 18 | −80862.22472 | 6.0311 7.8500 | −0.001 | 0.0006 |
| Our DFT code | r2scan+rvv10 | 500 | Rb1K3Ag3Au1V8O24 | 14.906 | 18 | −80862.22505 | 6.0301 7.8485 | −0.005 | 0.0010 |
| Our DFT code | r2scan+rvv10 | 500 | Rb1K3Ag3Au1V8O24 | 14.904 | 18 | −80862.22502 | 6.0307 7.8486 | −0.003 | 0.0024 |
| Our DFT code | r2scan+rvv10 | 500 | Rb1K3Ag3Au1V8O24 | 14.824 | 18 | −80862.39766 | 6.0634 7.9616 | −0.004 | 0.0014 |
| Our DFT code | r2scan+rvv10 | 500 | Rb1K3Ag3Au1V8O24 | 14.823 | 18 | −80862.39766 | 6.0635 7.9631 | 0.001 | 0.0009 |
